# Phonons of S1 in DFT: Ce3Tl2Zn2O9

Calculated with VASP (r²SCAN+rVV10) and phonopy.

## The displacements

| Run | Atom | Displacement (Å) | Energy above the undisplaced cell (meV) | Restoring force over displacement (eV/Å²) | Electronic steps |
| --- | --- | --- | --- | --- | --- |
| 1 | O 1 | 0.0200 0.0000 0.0000 | 1.11 | 5.625 | 49 |
| 2 | O 1 | 0.0000 0.0200 0.0000 | 1.10 | 6.196 | 5 |
| 3 | O 1 | 0.0032 0.0024 0.0196 | 2.23 | 11.025 | 5 |
| 4 | O 2 | 0.0200 0.0000 0.0000 | 1.73 | 9.141 | 5 |
| 5 | O 2 | 0.0000 0.0200 0.0000 | 1.53 | 7.610 | 5 |
| 6 | O 2 | 0.0032 0.0024 0.0196 | 1.89 | 9.854 | 78 |
| 7 | O 3 | 0.0200 0.0000 0.0000 | 0.71 | 3.363 | 24 |
| 8 | O 3 | 0.0000 0.0200 0.0000 | 0.78 | 3.875 | 5 |
| 9 | O 3 | 0.0032 0.0024 0.0196 | 2.75 | 13.631 | 60 |
| 10 | O 4 | 0.0200 0.0000 0.0000 | 1.05 | 5.004 | 33 |
| 11 | O 4 | 0.0000 0.0200 0.0000 | 3.68 | 18.618 | 45 |
| 12 | O 4 | 0.0032 0.0024 0.0196 | 1.40 | 6.320 | 5 |
| 14 | O 5 | 0.0000 0.0200 0.0000 | 1.51 | 6.727 | 63 |
| 15 | O 5 | 0.0032 0.0024 0.0196 | 1.95 | 10.504 | 28 |
| 16 | O 6 | 0.0200 0.0000 0.0000 | 3.71 | 18.779 | 5 |
| 17 | O 6 | 0.0000 0.0200 0.0000 | 1.17 | 5.588 | 5 |
| 18 | O 6 | 0.0032 0.0024 0.0196 | 1.83 | 8.543 | 5 |
| 19 | O 7 | 0.0200 0.0000 0.0000 | 1.75 | 8.254 | 19 |
| 21 | O 7 | 0.0032 0.0024 0.0196 | 2.32 | 10.880 | 53 |
| 22 | O 8 | 0.0200 0.0000 0.0000 | 2.51 | 12.742 | 5 |
| 23 | O 8 | 0.0000 0.0200 0.0000 | 1.45 | 7.351 | 5 |
| 24 | O 8 | 0.0032 0.0024 0.0196 | 1.93 | 10.296 | 35 |
| 25 | O 9 | 0.0200 0.0000 0.0000 | 1.78 | 8.999 | 38 |
| 26 | O 9 | 0.0000 0.0200 0.0000 | 1.47 | 7.390 | 36 |
| 27 | O 9 | 0.0032 0.0024 0.0196 | 1.78 | 8.801 | 41 |
| 28 | O 10 | 0.0200 0.0000 0.0000 | 1.93 | 9.776 | 5 |
| 29 | O 10 | 0.0000 0.0200 0.0000 | 1.38 | 6.814 | 36 |
| 30 | O 10 | 0.0032 0.0024 0.0196 | 1.45 | 7.301 | 5 |
| 31 | O 11 | 0.0200 0.0000 0.0000 | 1.73 | 8.728 | 5 |
| 32 | O 11 | 0.0000 0.0200 0.0000 | 1.59 | 8.331 | 98 |
| 33 | O 11 | 0.0032 0.0024 0.0196 | 1.79 | 9.147 | 5 |
| 34 | O 12 | 0.0200 0.0000 0.0000 | 1.81 | 9.148 | 5 |
| 35 | O 12 | 0.0000 0.0200 0.0000 | 1.52 | 7.541 | 5 |
| 36 | O 12 | 0.0032 0.0024 0.0196 | 1.88 | 9.553 | 79 |
| 37 | O 13 | 0.0200 0.0000 0.0000 | 1.77 | 8.969 | 5 |
| 38 | O 13 | 0.0000 0.0200 0.0000 | 1.47 | 8.313 | 22 |
| 39 | O 13 | 0.0032 0.0024 0.0196 | 1.34 | 7.303 | 35 |
| 40 | O 14 | 0.0200 0.0000 0.0000 | 1.91 | 9.508 | 45 |
| 41 | O 14 | 0.0000 0.0200 0.0000 | 1.58 | 7.848 | 37 |
| 42 | O 14 | 0.0032 0.0024 0.0196 | 2.08 | 10.491 | 5 |
| 43 | O 15 | 0.0200 0.0000 0.0000 | 1.64 | 8.121 | 40 |
| 44 | O 15 | 0.0000 0.0200 0.0000 | 1.66 | 8.313 | 5 |
| 45 | O 15 | 0.0032 0.0024 0.0196 | 1.89 | 9.401 | 32 |
| 46 | O 16 | 0.0200 0.0000 0.0000 | 1.36 | 6.806 | 45 |
| 47 | O 16 | 0.0000 0.0200 0.0000 | 1.91 | 9.602 | 5 |
| 48 | O 16 | 0.0032 0.0024 0.0196 | 1.28 | 6.932 | 69 |
| 49 | O 17 | 0.0200 0.0000 0.0000 | 1.96 | 9.789 | 79 |
| 50 | O 17 | 0.0000 0.0200 0.0000 | 1.20 | 5.968 | 5 |
| 51 | O 17 | 0.0032 0.0024 0.0196 | 1.33 | 6.714 | 40 |
| 52 | O 18 | 0.0200 0.0000 0.0000 | 2.04 | 10.417 | 95 |
| 53 | O 18 | 0.0000 0.0200 0.0000 | 0.93 | 5.009 | 5 |
| 54 | O 18 | 0.0032 0.0024 0.0196 | 2.23 | 10.843 | 40 |
| 55 | O 19 | 0.0200 0.0000 0.0000 | 1.74 | 8.851 | 5 |
| 56 | O 19 | 0.0000 0.0200 0.0000 | 1.96 | 9.549 | 39 |
| 57 | O 19 | 0.0032 0.0024 0.0196 | 1.31 | 6.579 | 64 |
| 58 | O 20 | 0.0200 0.0000 0.0000 | 2.01 | 9.243 | 61 |
| 59 | O 20 | 0.0000 0.0200 0.0000 | 1.89 | 9.348 | 90 |
| 60 | O 20 | 0.0032 0.0024 0.0196 | 1.07 | 5.472 | 78 |
| 61 | O 21 | 0.0200 0.0000 0.0000 | 1.25 | 6.442 | 40 |
| 62 | O 21 | 0.0000 0.0200 0.0000 | 1.63 | 7.736 | 16 |
| 63 | O 21 | 0.0032 0.0024 0.0196 | 1.85 | 8.921 | 29 |
| 64 | O 22 | 0.0200 0.0000 0.0000 | 2.12 | 10.484 | 40 |
| 65 | O 22 | 0.0000 0.0200 0.0000 | 1.46 | 7.783 | 70 |
| 66 | O 22 | 0.0032 0.0024 0.0196 | 1.78 | 8.687 | 5 |
| 67 | O 23 | 0.0200 0.0000 0.0000 | 1.71 | 7.723 | 22 |
| 68 | O 23 | 0.0000 0.0200 0.0000 | 1.17 | 6.083 | 69 |
| 69 | O 23 | 0.0032 0.0024 0.0196 | 1.88 | 9.018 | 5 |
| 70 | O 24 | 0.0200 0.0000 0.0000 | 1.38 | 7.634 | 32 |
| 71 | O 24 | 0.0000 0.0200 0.0000 | 2.29 | 11.428 | 5 |
| 72 | O 24 | 0.0032 0.0024 0.0196 | 1.76 | 8.568 | 41 |
| 73 | O 25 | 0.0200 0.0000 0.0000 | 1.29 | 6.165 | 93 |
| 74 | O 25 | 0.0000 0.0200 0.0000 | 2.12 | 10.925 | 5 |
| 75 | O 25 | 0.0032 0.0024 0.0196 | 1.93 | 10.266 | 5 |
| 76 | O 26 | 0.0200 0.0000 0.0000 | 1.43 | 7.120 | 5 |
| 77 | O 26 | 0.0000 0.0200 0.0000 | 3.01 | 15.140 | 60 |
| 78 | O 26 | 0.0032 0.0024 0.0196 | 1.68 | 9.080 | 40 |
| 79 | O 27 | 0.0200 0.0000 0.0000 | 1.63 | 7.985 | 26 |
| 80 | O 27 | 0.0000 0.0200 0.0000 | 1.88 | 9.469 | 34 |
| 81 | O 27 | 0.0032 0.0024 0.0196 | 1.91 | 9.425 | 79 |
| 82 | O 28 | 0.0200 0.0000 0.0000 | 1.67 | 8.389 | 64 |
| 83 | O 28 | 0.0000 0.0200 0.0000 | 1.60 | 8.000 | 5 |
| 84 | O 28 | 0.0032 0.0024 0.0196 | 1.80 | 8.973 | 20 |
| 85 | O 29 | 0.0200 0.0000 0.0000 | 1.65 | 8.300 | 40 |
| 86 | O 29 | 0.0000 0.0200 0.0000 | 1.80 | 9.079 | 5 |
| 87 | O 29 | 0.0032 0.0024 0.0196 | 1.73 | 8.932 | 74 |
| 88 | O 30 | 0.0200 0.0000 0.0000 | 1.09 | 5.582 | 5 |
| 89 | O 30 | 0.0000 0.0200 0.0000 | 1.99 | 9.899 | 5 |
| 90 | O 30 | 0.0032 0.0024 0.0196 | 1.11 | 5.770 | 41 |
| 91 | O 31 | 0.0200 0.0000 0.0000 | 1.63 | 8.196 | 91 |
| 92 | O 31 | 0.0000 0.0200 0.0000 | 1.78 | 8.965 | 5 |
| 93 | O 31 | 0.0032 0.0024 0.0196 | 2.02 | 10.226 | 5 |
| 94 | O 32 | 0.0200 0.0000 0.0000 | 1.44 | 7.268 | 23 |
| 95 | O 32 | 0.0000 0.0200 0.0000 | 1.90 | 9.475 | 40 |
| 96 | O 32 | 0.0032 0.0024 0.0196 | 1.79 | 9.090 | 73 |
| 97 | O 33 | 0.0200 0.0000 0.0000 | 1.98 | 9.916 | 24 |
| 98 | O 33 | 0.0000 0.0200 0.0000 | 1.56 | 7.645 | 41 |
| 99 | O 33 | 0.0032 0.0024 0.0196 | 1.92 | 9.522 | 5 |
| 100 | O 34 | 0.0200 0.0000 0.0000 | 1.62 | 8.127 | 45 |
| 101 | O 34 | 0.0000 0.0200 0.0000 | 1.65 | 8.289 | 40 |
| 102 | O 34 | 0.0032 0.0024 0.0196 | 1.86 | 9.247 | 5 |
| 103 | O 35 | 0.0200 0.0000 0.0000 | 1.55 | 7.830 | 68 |
| 104 | O 35 | 0.0000 0.0200 0.0000 | 1.70 | 7.614 | 89 |
| 105 | O 35 | 0.0032 0.0024 0.0196 | 1.53 | 8.258 | 75 |
| 106 | O 36 | 0.0200 0.0000 0.0000 | 1.00 | 4.787 | 50 |
| 107 | O 36 | 0.0000 0.0200 0.0000 | 2.32 | 10.565 | 89 |
| 108 | O 36 | 0.0032 0.0024 0.0196 | 2.56 | 12.036 | 75 |
| 109 | Zn 37 | 0.0200 0.0000 0.0000 | 2.59 | 13.466 | 28 |
| 110 | Zn 37 | 0.0000 0.0200 0.0000 | 2.70 | 13.988 | 5 |
| 111 | Zn 37 | 0.0032 0.0024 0.0196 | 2.78 | 13.153 | 5 |
| 112 | Zn 38 | 0.0200 0.0000 0.0000 | 1.87 | 9.290 | 5 |
| 113 | Zn 38 | 0.0000 0.0200 0.0000 | 2.18 | 10.137 | 31 |
| 114 | Zn 38 | 0.0032 0.0024 0.0196 | 1.60 | 9.218 | 33 |
| 115 | Zn 39 | 0.0200 0.0000 0.0000 | 1.04 | 5.571 | 30 |
| 116 | Zn 39 | 0.0000 0.0200 0.0000 | 2.17 | 10.948 | 83 |
| 117 | Zn 39 | 0.0032 0.0024 0.0196 | 2.61 | 13.026 | 5 |
| 118 | Zn 40 | 0.0200 0.0000 0.0000 | 2.51 | 12.040 | 5 |
| 119 | Zn 40 | 0.0000 0.0200 0.0000 | 1.36 | 7.254 | 35 |
| 120 | Zn 40 | 0.0032 0.0024 0.0196 | 2.82 | 13.786 | 45 |
| 121 | Zn 41 | 0.0200 0.0000 0.0000 | 2.28 | 11.630 | 45 |
| 122 | Zn 41 | 0.0000 0.0200 0.0000 | 2.29 | 12.696 | 46 |
| 123 | Zn 41 | 0.0032 0.0024 0.0196 | 1.60 | 8.108 | 5 |
| 124 | Zn 42 | 0.0200 0.0000 0.0000 | 1.98 | 10.700 | 56 |
| 125 | Zn 42 | 0.0000 0.0200 0.0000 | 1.95 | 9.146 | 33 |
| 126 | Zn 42 | 0.0032 0.0024 0.0196 | 1.89 | 9.503 | 5 |
| 127 | Zn 43 | 0.0200 0.0000 0.0000 | 2.59 | 12.396 | 52 |
| 128 | Zn 43 | 0.0000 0.0200 0.0000 | 2.36 | 11.754 | 5 |
| 129 | Zn 43 | 0.0032 0.0024 0.0196 | 2.58 | 12.074 | 39 |
| 130 | Zn 44 | 0.0200 0.0000 0.0000 | 1.72 | 8.876 | 33 |
| 131 | Zn 44 | 0.0000 0.0200 0.0000 | 3.22 | 15.400 | 83 |
| 132 | Zn 44 | 0.0032 0.0024 0.0196 | 1.34 | 6.894 | 37 |
| 133 | Ce 45 | 0.0200 0.0000 0.0000 | 3.09 | 15.299 | 40 |
| 134 | Ce 45 | 0.0000 0.0200 0.0000 | 2.97 | 14.874 | 5 |
| 135 | Ce 45 | 0.0032 0.0024 0.0196 | 3.36 | 16.884 | 5 |
| 136 | Ce 46 | 0.0200 0.0000 0.0000 | 3.06 | 15.361 | 89 |
| 137 | Ce 46 | 0.0000 0.0200 0.0000 | 2.78 | 13.850 | 19 |
| 138 | Ce 46 | 0.0032 0.0024 0.0196 | 3.22 | 16.314 | 5 |
| 139 | Ce 47 | 0.0200 0.0000 0.0000 | 3.09 | 15.687 | 68 |
| 140 | Ce 47 | 0.0000 0.0200 0.0000 | 2.90 | 14.696 | 19 |
| 141 | Ce 47 | 0.0032 0.0024 0.0196 | 2.92 | 14.616 | 5 |
| 142 | Ce 48 | 0.0200 0.0000 0.0000 | 2.98 | 15.499 | 76 |
| 143 | Ce 48 | 0.0000 0.0200 0.0000 | 3.10 | 15.672 | 40 |
| 144 | Ce 48 | 0.0032 0.0024 0.0196 | 3.54 | 18.273 | 21 |
| 145 | Ce 49 | 0.0200 0.0000 0.0000 | 2.97 | 14.836 | 5 |
| 146 | Ce 49 | 0.0000 0.0200 0.0000 | 3.23 | 16.281 | 5 |
| 147 | Ce 49 | 0.0032 0.0024 0.0196 | 2.99 | 15.354 | 5 |
| 148 | Ce 50 | 0.0200 0.0000 0.0000 | 2.50 | 12.341 | 40 |
| 149 | Ce 50 | 0.0000 0.0200 0.0000 | 2.56 | 12.602 | 5 |
| 150 | Ce 50 | 0.0032 0.0024 0.0196 | 2.53 | 12.673 | 39 |
| 151 | Ce 51 | 0.0200 0.0000 0.0000 | 2.93 | 14.635 | 40 |
| 152 | Ce 51 | 0.0000 0.0200 0.0000 | 3.01 | 14.966 | 98 |
| 153 | Ce 51 | 0.0032 0.0024 0.0196 | 3.32 | 16.666 | 99 |
| 154 | Ce 52 | 0.0200 0.0000 0.0000 | 3.16 | 15.775 | 5 |
| 155 | Ce 52 | 0.0000 0.0200 0.0000 | 2.88 | 14.430 | 5 |
| 156 | Ce 52 | 0.0032 0.0024 0.0196 | 2.96 | 14.778 | 34 |
| 157 | Ce 53 | 0.0200 0.0000 0.0000 | 3.18 | 15.960 | 40 |
| 158 | Ce 53 | 0.0000 0.0200 0.0000 | 3.09 | 15.615 | 40 |
| 159 | Ce 53 | 0.0032 0.0024 0.0196 | 3.20 | 15.811 | 5 |
| 160 | Ce 54 | 0.0200 0.0000 0.0000 | 2.87 | 14.475 | 28 |
| 161 | Ce 54 | 0.0000 0.0200 0.0000 | 2.75 | 13.680 | 5 |
| 162 | Ce 54 | 0.0032 0.0024 0.0196 | 2.83 | 14.397 | 24 |
| 163 | Ce 55 | 0.0200 0.0000 0.0000 | 3.18 | 16.063 | 86 |
| 164 | Ce 55 | 0.0000 0.0200 0.0000 | 2.97 | 14.835 | 5 |
| 165 | Ce 55 | 0.0032 0.0024 0.0196 | 2.93 | 15.149 | 5 |
| 166 | Ce 56 | 0.0200 0.0000 0.0000 | 3.60 | 17.799 | 34 |
| 167 | Ce 56 | 0.0000 0.0200 0.0000 | 3.48 | 17.163 | 5 |
| 168 | Ce 56 | 0.0032 0.0024 0.0196 | 4.12 | 20.408 | 23 |
| 169 | Tl 57 | 0.0200 0.0000 0.0000 | 0.98 | 4.827 | 5 |
| 170 | Tl 57 | 0.0000 0.0200 0.0000 | 0.63 | 3.239 | 5 |
| 171 | Tl 57 | 0.0032 0.0024 0.0196 | 0.88 | 4.688 | 91 |
| 172 | Tl 58 | 0.0200 0.0000 0.0000 | 0.99 | 3.944 | 49 |
| 173 | Tl 58 | 0.0000 0.0200 0.0000 | 0.31 | 2.735 | 5 |
| 174 | Tl 58 | 0.0032 0.0024 0.0196 | 1.04 | 4.960 | 36 |
| 175 | Tl 59 | 0.0200 0.0000 0.0000 | 0.54 | 2.766 | 79 |
| 176 | Tl 59 | 0.0000 0.0200 0.0000 | 0.64 | 3.117 | 19 |
| 177 | Tl 59 | 0.0032 0.0024 0.0196 | 1.16 | 5.546 | 23 |
| 178 | Tl 60 | 0.0200 0.0000 0.0000 | 1.26 | 6.285 | 40 |
| 179 | Tl 60 | 0.0000 0.0200 0.0000 | 0.56 | 3.483 | 5 |
| 180 | Tl 60 | 0.0032 0.0024 0.0196 | 0.57 | 3.365 | 5 |
| 181 | Tl 61 | 0.0200 0.0000 0.0000 | 0.60 | 3.243 | 5 |
| 182 | Tl 61 | 0.0000 0.0200 0.0000 | 1.29 | 6.158 | 24 |
| 184 | Tl 62 | 0.0200 0.0000 0.0000 | 0.62 | 3.207 | 40 |
| 185 | Tl 62 | 0.0000 0.0200 0.0000 | 0.62 | 3.117 | 5 |
| 186 | Tl 62 | 0.0032 0.0024 0.0196 | 1.18 | 5.224 | 26 |
| 187 | Tl 63 | 0.0200 0.0000 0.0000 | 0.60 | 3.193 | 43 |
| 188 | Tl 63 | 0.0000 0.0200 0.0000 | 0.86 | 4.599 | 81 |
| 189 | Tl 63 | 0.0032 0.0024 0.0196 | 0.32 | 1.398 | 22 |
| 190 | Tl 64 | 0.0200 0.0000 0.0000 | 1.22 | 6.368 | 35 |
| 191 | Tl 64 | 0.0000 0.0200 0.0000 | 0.14 | 3.553 | 98 |
| 192 | Tl 64 | 0.0032 0.0024 0.0196 | 0.82 | 3.938 | 40 |
| 193 | O 1 | −0.0200 0.0000 0.0000 | 1.20 | 5.944 | 5 |
| 194 | O 1 | −0.0000 −0.0200 0.0000 | 1.34 | 5.986 | 99 |
| 195 | O 1 | −0.0032 −0.0024 −0.0196 | 2.33 | 11.717 | 22 |
| 196 | O 2 | −0.0200 0.0000 0.0000 | 1.87 | 8.887 | 5 |
| 197 | O 2 | −0.0000 −0.0200 0.0000 | 1.49 | 7.494 | 5 |
| 198 | O 2 | −0.0032 −0.0024 −0.0196 | 2.04 | 9.892 | 74 |
| 199 | O 3 | −0.0200 0.0000 0.0000 | 0.64 | 3.487 | 32 |
| 200 | O 3 | −0.0000 −0.0200 0.0000 | 0.77 | 3.938 | 45 |
| 201 | O 3 | −0.0032 −0.0024 −0.0196 | 2.60 | 13.272 | 5 |
| 202 | O 4 | −0.0200 0.0000 0.0000 | 0.99 | 5.177 | 5 |
| 203 | O 4 | −0.0000 −0.0200 0.0000 | 3.79 | 18.723 | 88 |
| 204 | O 4 | −0.0032 −0.0024 −0.0196 | 1.11 | 6.234 | 5 |
| 205 | O 5 | −0.0200 0.0000 0.0000 | 2.36 | 11.246 | 21 |
| 206 | O 5 | −0.0000 −0.0200 0.0000 | 1.19 | 6.741 | 19 |
| 207 | O 5 | −0.0032 −0.0024 −0.0196 | 2.22 | 10.349 | 22 |
| 208 | O 6 | −0.0200 0.0000 0.0000 | 3.78 | 18.887 | 80 |
| 209 | O 6 | −0.0000 −0.0200 0.0000 | 1.10 | 5.751 | 78 |
| 210 | O 6 | −0.0032 −0.0024 −0.0196 | 1.59 | 8.545 | 5 |
| 211 | O 7 | −0.0200 0.0000 0.0000 | 1.51 | 8.102 | 45 |
| 212 | O 7 | −0.0000 −0.0200 0.0000 | 1.71 | 8.563 | 5 |
| 213 | O 7 | −0.0032 −0.0024 −0.0196 | 2.14 | 11.383 | 92 |
| 214 | O 8 | −0.0200 0.0000 0.0000 | 2.56 | 12.697 | 29 |
| 215 | O 8 | −0.0000 −0.0200 0.0000 | 1.48 | 7.400 | 94 |
| 216 | O 8 | −0.0032 −0.0024 −0.0196 | 2.13 | 10.534 | 74 |
| 217 | O 9 | −0.0200 0.0000 0.0000 | 1.82 | 9.055 | 30 |
| 218 | O 9 | −0.0000 −0.0200 0.0000 | 1.49 | 7.444 | 69 |
| 219 | O 9 | −0.0032 −0.0024 −0.0196 | 1.76 | 8.847 | 71 |
| 220 | O 10 | −0.0200 0.0000 0.0000 | 1.98 | 9.790 | 71 |
| 221 | O 10 | −0.0000 −0.0200 0.0000 | 1.34 | 6.794 | 5 |
| 222 | O 10 | −0.0032 −0.0024 −0.0196 | 1.45 | 7.210 | 40 |
| 223 | O 11 | −0.0200 0.0000 0.0000 | 1.75 | 8.684 | 5 |
| 224 | O 11 | −0.0000 −0.0200 0.0000 | 1.66 | 8.335 | 5 |
| 225 | O 11 | −0.0032 −0.0024 −0.0196 | 1.84 | 9.064 | 5 |
| 226 | O 12 | −0.0200 0.0000 0.0000 | 1.85 | 9.193 | 5 |
| 227 | O 12 | −0.0000 −0.0200 0.0000 | 1.49 | 7.540 | 41 |
| 228 | O 12 | −0.0032 −0.0024 −0.0196 | 1.93 | 9.543 | 23 |
| 229 | O 13 | −0.0200 0.0000 0.0000 | 1.83 | 9.052 | 40 |
| 230 | O 13 | −0.0000 −0.0200 0.0000 | 1.73 | 7.723 | 5 |
| 231 | O 13 | −0.0032 −0.0024 −0.0196 | 1.61 | 7.545 | 34 |
| 232 | O 14 | −0.0200 0.0000 0.0000 | 1.89 | 9.480 | 93 |
| 233 | O 14 | −0.0000 −0.0200 0.0000 | 1.58 | 7.953 | 5 |
| 234 | O 14 | −0.0032 −0.0024 −0.0196 | 2.12 | 10.476 | 22 |
| 235 | O 15 | −0.0200 0.0000 0.0000 | 1.60 | 8.105 | 40 |
| 236 | O 15 | −0.0000 −0.0200 0.0000 | 1.68 | 8.408 | 5 |
| 237 | O 15 | −0.0032 −0.0024 −0.0196 | 1.84 | 9.337 | 28 |
| 238 | O 16 | −0.0200 0.0000 0.0000 | 1.35 | 6.764 | 5 |
| 239 | O 16 | −0.0000 −0.0200 0.0000 | 1.94 | 9.634 | 53 |
| 240 | O 16 | −0.0032 −0.0024 −0.0196 | 1.34 | 6.741 | 5 |
| 241 | O 17 | −0.0200 0.0000 0.0000 | 1.94 | 9.786 | 5 |
| 242 | O 17 | −0.0000 −0.0200 0.0000 | 1.19 | 5.984 | 5 |
| 243 | O 17 | −0.0032 −0.0024 −0.0196 | 1.37 | 6.827 | 40 |
| 244 | O 18 | −0.0200 0.0000 0.0000 | 2.04 | 10.092 | 60 |
| 245 | O 18 | −0.0000 −0.0200 0.0000 | 1.09 | 5.075 | 29 |
| 246 | O 18 | −0.0032 −0.0024 −0.0196 | 2.31 | 11.864 | 40 |
| 247 | O 19 | −0.0200 0.0000 0.0000 | 1.86 | 9.103 | 5 |
| 248 | O 19 | −0.0000 −0.0200 0.0000 | 1.88 | 9.752 | 5 |
| 249 | O 19 | −0.0032 −0.0024 −0.0196 | 1.31 | 6.541 | 5 |
| 250 | O 20 | −0.0200 0.0000 0.0000 | 1.79 | 9.785 | 82 |
| 251 | O 20 | −0.0000 −0.0200 0.0000 | 1.87 | 9.458 | 5 |
| 253 | O 21 | −0.0200 0.0000 0.0000 | 1.29 | 6.268 | 40 |
| 254 | O 21 | −0.0000 −0.0200 0.0000 | 1.54 | 8.223 | 5 |
| 255 | O 21 | −0.0032 −0.0024 −0.0196 | 1.68 | 8.799 | 5 |
| 256 | O 22 | −0.0200 0.0000 0.0000 | 2.00 | 10.473 | 23 |
| 257 | O 22 | −0.0000 −0.0200 0.0000 | 1.56 | 7.422 | 22 |
| 258 | O 22 | −0.0032 −0.0024 −0.0196 | 1.66 | 8.577 | 5 |
| 259 | O 23 | −0.0200 0.0000 0.0000 | 1.46 | 8.212 | 66 |
| 260 | O 23 | −0.0000 −0.0200 0.0000 | 1.22 | 6.047 | 33 |
| 261 | O 23 | −0.0032 −0.0024 −0.0196 | 1.70 | 8.959 | 5 |
| 262 | O 24 | −0.0200 0.0000 0.0000 | 1.60 | 7.307 | 5 |
| 263 | O 24 | −0.0000 −0.0200 0.0000 | 2.26 | 11.392 | 30 |
| 264 | O 24 | −0.0032 −0.0024 −0.0196 | 1.61 | 8.436 | 53 |
| 265 | O 25 | −0.0200 0.0000 0.0000 | 1.13 | 6.092 | 70 |
| 266 | O 25 | −0.0000 −0.0200 0.0000 | 2.13 | 10.301 | 5 |
| 267 | O 25 | −0.0032 −0.0024 −0.0196 | 2.13 | 10.014 | 5 |
| 268 | O 26 | −0.0200 0.0000 0.0000 | −3.63 | 7.133 | 33 |
| 269 | O 26 | −0.0000 −0.0200 0.0000 | 3.06 | 15.184 | 40 |
| 270 | O 26 | −0.0032 −0.0024 −0.0196 | 1.98 | 9.193 | 71 |
| 271 | O 27 | −0.0200 0.0000 0.0000 | 1.56 | 7.982 | 5 |
| 272 | O 27 | −0.0000 −0.0200 0.0000 | 1.87 | 9.437 | 43 |
| 274 | O 28 | −0.0200 0.0000 0.0000 | 1.67 | 8.325 | 47 |
| 275 | O 28 | −0.0000 −0.0200 0.0000 | 1.59 | 7.999 | 5 |
| 276 | O 28 | −0.0032 −0.0024 −0.0196 | 1.77 | 8.892 | 5 |
| 277 | O 29 | −0.0200 0.0000 0.0000 | 1.66 | 8.251 | 73 |
| 278 | O 29 | −0.0000 −0.0200 0.0000 | 1.82 | 8.997 | 52 |
| 279 | O 29 | −0.0032 −0.0024 −0.0196 | 1.81 | 8.856 | 5 |
| 280 | O 30 | −0.0200 0.0000 0.0000 | 1.15 | 5.598 | 5 |
| 281 | O 30 | −0.0000 −0.0200 0.0000 | 1.97 | 9.947 | 5 |
| 282 | O 30 | −0.0032 −0.0024 −0.0196 | 1.20 | 5.821 | 5 |
| 283 | O 31 | −0.0200 0.0000 0.0000 | 1.63 | 8.189 | 85 |
| 284 | O 31 | −0.0000 −0.0200 0.0000 | 1.80 | 8.975 | 5 |
| 285 | O 31 | −0.0032 −0.0024 −0.0196 | 2.05 | 10.256 | 42 |
| 286 | O 32 | −0.0200 0.0000 0.0000 | 1.43 | 7.277 | 65 |
| 287 | O 32 | −0.0000 −0.0200 0.0000 | 1.87 | 9.449 | 41 |
| 288 | O 32 | −0.0032 −0.0024 −0.0196 | 1.83 | 9.072 | 5 |
| 289 | O 33 | −0.0200 0.0000 0.0000 | 1.96 | 9.905 | 5 |
| 290 | O 33 | −0.0000 −0.0200 0.0000 | 1.50 | 7.628 | 35 |
| 291 | O 33 | −0.0032 −0.0024 −0.0196 | 1.88 | 9.481 | 28 |
| 292 | O 34 | −0.0200 0.0000 0.0000 | 1.63 | 8.122 | 21 |
| 293 | O 34 | −0.0000 −0.0200 0.0000 | 1.63 | 8.177 | 5 |
| 294 | O 34 | −0.0032 −0.0024 −0.0196 | 1.80 | 9.136 | 18 |
| 295 | O 35 | −0.0200 0.0000 0.0000 | 1.59 | 7.897 | 5 |
| 296 | O 35 | −0.0000 −0.0200 0.0000 | 1.31 | 8.022 | 30 |
| 297 | O 35 | −0.0032 −0.0024 −0.0196 | 1.77 | 8.518 | 5 |
| 298 | O 36 | −0.0200 0.0000 0.0000 | 0.90 | 4.724 | 23 |
| 299 | O 36 | −0.0000 −0.0200 0.0000 | 2.04 | 11.624 | 5 |
| 300 | O 36 | −0.0032 −0.0024 −0.0196 | 2.28 | 12.189 | 5 |
| 301 | Zn 37 | −0.0200 0.0000 0.0000 | 2.66 | 12.324 | 27 |
| 302 | Zn 37 | −0.0000 −0.0200 0.0000 | 2.66 | 13.169 | 33 |
| 305 | Zn 38 | −0.0000 −0.0200 0.0000 | 1.80 | 9.749 | 5 |
| 306 | Zn 38 | −0.0032 −0.0024 −0.0196 | 2.24 | 10.287 | 33 |
| 307 | Zn 39 | −0.0200 0.0000 0.0000 | 1.16 | 4.945 | 45 |
| 308 | Zn 39 | −0.0000 −0.0200 0.0000 | 2.35 | 11.595 | 5 |
| 309 | Zn 39 | −0.0032 −0.0024 −0.0196 | 2.42 | 11.820 | 5 |
| 310 | Zn 40 | −0.0200 0.0000 0.0000 | 2.53 | 12.547 | 5 |
| 311 | Zn 40 | −0.0000 −0.0200 0.0000 | 1.52 | 6.893 | 5 |
| 312 | Zn 40 | −0.0032 −0.0024 −0.0196 | 2.69 | 13.140 | 5 |
| 313 | Zn 41 | −0.0200 0.0000 0.0000 | 2.55 | 12.988 | 85 |
| 314 | Zn 41 | −0.0000 −0.0200 0.0000 | 2.50 | 12.477 | 5 |
| 315 | Zn 41 | −0.0032 −0.0024 −0.0196 | 1.60 | 7.730 | 24 |
| 316 | Zn 42 | −0.0200 0.0000 0.0000 | 1.68 | 9.187 | 54 |
| 317 | Zn 42 | −0.0000 −0.0200 0.0000 | 1.66 | 8.881 | 5 |
| 318 | Zn 42 | −0.0032 −0.0024 −0.0196 | 2.11 | 10.637 | 46 |
| 319 | Zn 43 | −0.0200 0.0000 0.0000 | 2.32 | 11.969 | 97 |
| 320 | Zn 43 | −0.0000 −0.0200 0.0000 | 2.50 | 11.737 | 38 |
| 321 | Zn 43 | −0.0032 −0.0024 −0.0196 | 2.20 | 11.833 | 19 |
| 322 | Zn 44 | −0.0200 0.0000 0.0000 | 1.75 | 8.785 | 76 |
| 323 | Zn 44 | −0.0000 −0.0200 0.0000 | 3.02 | 15.732 | 25 |
| 324 | Zn 44 | −0.0032 −0.0024 −0.0196 | 1.25 | 6.236 | 31 |
| 325 | Ce 45 | −0.0200 0.0000 0.0000 | 3.02 | 15.369 | 42 |
| 327 | Ce 45 | −0.0032 −0.0024 −0.0196 | 3.32 | 16.467 | 23 |
| 328 | Ce 46 | −0.0200 0.0000 0.0000 | 3.03 | 15.281 | 39 |
| 329 | Ce 46 | −0.0000 −0.0200 0.0000 | 2.74 | 13.793 | 5 |
| 330 | Ce 46 | −0.0032 −0.0024 −0.0196 | 3.19 | 15.800 | 5 |
| 331 | Ce 47 | −0.0200 0.0000 0.0000 | 3.06 | 15.192 | 49 |
| 332 | Ce 47 | −0.0000 −0.0200 0.0000 | 2.99 | 14.768 | 5 |
| 333 | Ce 47 | −0.0032 −0.0024 −0.0196 | 2.83 | 14.168 | 71 |
| 334 | Ce 48 | −0.0200 0.0000 0.0000 | 3.06 | 15.241 | 5 |
| 335 | Ce 48 | −0.0000 −0.0200 0.0000 | 3.09 | 15.435 | 5 |
| 336 | Ce 48 | −0.0032 −0.0024 −0.0196 | 3.67 | 17.727 | 90 |
| 338 | Ce 49 | −0.0000 −0.0200 0.0000 | 3.27 | 16.268 | 30 |
| 339 | Ce 49 | −0.0032 −0.0024 −0.0196 | 3.14 | 15.340 | 5 |
| 340 | Ce 50 | −0.0200 0.0000 0.0000 | 2.43 | 12.329 | 40 |
| 341 | Ce 50 | −0.0000 −0.0200 0.0000 | 2.48 | 12.603 | 5 |
| 342 | Ce 50 | −0.0032 −0.0024 −0.0196 | 2.47 | 12.313 | 23 |
| 343 | Ce 51 | −0.0200 0.0000 0.0000 | 2.92 | 14.662 | 5 |
| 344 | Ce 51 | −0.0000 −0.0200 0.0000 | 2.94 | 14.934 | 54 |
| 345 | Ce 51 | −0.0032 −0.0024 −0.0196 | 3.25 | 16.252 | 5 |
| 346 | Ce 52 | −0.0200 0.0000 0.0000 | 3.13 | 15.774 | 80 |
| 347 | Ce 52 | −0.0000 −0.0200 0.0000 | 2.89 | 14.464 | 21 |
| 348 | Ce 52 | −0.0032 −0.0024 −0.0196 | 2.87 | 14.426 | 5 |
| 349 | Ce 53 | −0.0200 0.0000 0.0000 | 3.19 | 16.023 | 41 |
| 350 | Ce 53 | −0.0000 −0.0200 0.0000 | 3.06 | 15.152 | 40 |
| 351 | Ce 53 | −0.0032 −0.0024 −0.0196 | 3.03 | 15.480 | 49 |
| 352 | Ce 54 | −0.0200 0.0000 0.0000 | 2.93 | 14.707 | 21 |
| 353 | Ce 54 | −0.0000 −0.0200 0.0000 | 2.72 | 13.688 | 5 |
| 354 | Ce 54 | −0.0032 −0.0024 −0.0196 | 2.90 | 14.223 | 24 |
| 355 | Ce 55 | −0.0200 0.0000 0.0000 | 3.19 | 15.865 | 5 |
| 356 | Ce 55 | −0.0000 −0.0200 0.0000 | 3.00 | 15.079 | 5 |
| 357 | Ce 55 | −0.0032 −0.0024 −0.0196 | 3.09 | 14.986 | 5 |
| 358 | Ce 56 | −0.0200 0.0000 0.0000 | 3.54 | 18.048 | 5 |
| 359 | Ce 56 | −0.0000 −0.0200 0.0000 | 3.43 | 17.498 | 5 |
| 361 | Tl 57 | −0.0200 0.0000 0.0000 | 0.94 | 4.784 | 5 |
| 362 | Tl 57 | −0.0000 −0.0200 0.0000 | 0.70 | 3.445 | 20 |
| 363 | Tl 57 | −0.0032 −0.0024 −0.0196 | 1.07 | 5.100 | 5 |
| 364 | Tl 58 | −0.0200 0.0000 0.0000 | 0.56 | 4.053 | 45 |
| 365 | Tl 58 | −0.0000 −0.0200 0.0000 | 0.81 | 2.878 | 28 |
| 366 | Tl 58 | −0.0032 −0.0024 −0.0196 | 1.07 | 5.625 | 30 |
| 367 | Tl 59 | −0.0200 0.0000 0.0000 | 0.54 | 2.664 | 5 |
| 368 | Tl 59 | −0.0000 −0.0200 0.0000 | 0.61 | 3.126 | 5 |
| 369 | Tl 59 | −0.0032 −0.0024 −0.0196 | 1.16 | 6.236 | 5 |
| 370 | Tl 60 | −0.0200 0.0000 0.0000 | 1.33 | 6.641 | 40 |
| 371 | Tl 60 | −0.0000 −0.0200 0.0000 | 0.81 | 3.363 | 83 |
| 372 | Tl 60 | −0.0032 −0.0024 −0.0196 | 0.86 | 3.758 | 5 |
| 373 | Tl 61 | −0.0200 0.0000 0.0000 | 0.70 | 3.232 | 32 |
| 374 | Tl 61 | −0.0000 −0.0200 0.0000 | 1.15 | 6.112 | 49 |
| 375 | Tl 61 | −0.0032 −0.0024 −0.0196 | 0.73 | 4.161 | 71 |
| 376 | Tl 62 | −0.0200 0.0000 0.0000 | 0.64 | 3.107 | 40 |
| 377 | Tl 62 | −0.0000 −0.0200 0.0000 | 0.59 | 2.960 | 54 |
| 378 | Tl 62 | −0.0032 −0.0024 −0.0196 | 0.94 | 5.206 | 61 |
| 380 | Tl 63 | −0.0000 −0.0200 0.0000 | 1.04 | 4.947 | 38 |
| 381 | Tl 63 | −0.0032 −0.0024 −0.0196 | 0.26 | 1.693 | 94 |
| 382 | Tl 64 | −0.0200 0.0000 0.0000 | 1.25 | 5.991 | 21 |
| 384 | Tl 64 | −0.0032 −0.0024 −0.0196 | 0.74 | 3.950 | 29 |

## The run that the report quotes

```
DAV:  17    -0.122812159121E+04    0.10083E-03   -0.25884E-04  5385   0.821E-02    0.244E-01
DAV:  18    -0.122812158084E+04    0.10373E-04   -0.11257E-04  5475   0.896E-02    0.216E-01
DAV:  19    -0.122812158592E+04   -0.50794E-05   -0.31572E-05  4785   0.295E-02    0.159E-01
DAV:  20    -0.122812160618E+04   -0.20264E-04   -0.90539E-06  2835   0.391E-02    0.672E-02
DAV:  21    -0.122812160928E+04   -0.30991E-05   -0.41584E-05  4740   0.486E-02    0.567E-02
DAV:  22    -0.122812161173E+04   -0.24455E-05   -0.21918E-05  4635   0.213E-02    0.709E-02
DAV:  23    -0.122812161180E+04   -0.68263E-07   -0.95753E-07  1740   0.541E-03
   1 F= -.12281216E+04 E0= -.12281216E+04  d E =-.732970E-82
```

```
  FREE ENERGIE OF THE ION-ELECTRON SYSTEM (eV)
  ---------------------------------------------------
  free  energy   TOTEN  =     -1228.12161180 eV

  energy  without entropy=    -1228.12161180  energy(sigma->0) =    -1228.12161180
 POSITION                                       TOTAL-FORCE (eV/Angst)
 -----------------------------------------------------------------------------------
      6.02105      7.91412     14.68549         0.005581     -0.000720     -0.003730
      4.35345      4.12214     11.85486        -0.000652      0.001462     -0.009676
      2.35202      7.75620      1.02792         0.005038      0.005980     -0.013227
      2.24187      1.97737      3.72919         0.002060      0.001857      0.008003
      7.08615      7.41925      1.46939        -0.002095      0.001232     -0.010120
      4.31626      7.82597      3.83714         0.002396      0.005433      0.010494
      1.46129      6.73768      3.68409        -0.053192     -0.043863      0.095905
      4.65555      7.85449     11.85753         0.000575     -0.002059     -0.007703
      2.47119      2.06893      6.48319        -0.003566     -0.001386      0.014054
      2.47045      5.92499      6.49102        -0.000565      0.000924      0.040572
      2.44381      5.94146      9.21748        -0.002693      0.000093     -0.010659
      4.31570      7.92075      9.19885         0.000185     -0.001214     -0.004462
      2.42034      6.21075     11.97940         0.000316      0.000391     -0.007593
      4.35862      3.98386      9.25125        -0.000493      0.000962     -0.004298
      4.39012      7.92602      6.52286        -0.003062     -0.003729      0.013498
      8.20608      7.92887      6.48084         0.002050     -0.003244      0.036721
      6.27342      5.98997      9.48118         0.000971     -0.000355     -0.007871
      3.05132      8.50192     14.60361        -0.003673      0.001000     -0.001949
      7.29965      5.11615     12.40067         0.007008      0.001938     -0.012232
      8.00357      7.86505     11.98393         0.000156     -0.001772     -0.008621
      6.44287      1.76915      3.92348        -0.000105      0.005326      0.011517
      6.32083      6.05143      4.07990         0.023084     -0.008725      0.069337
      4.07290      4.09996      3.94253         0.002551     -0.000969      0.011681
      8.31958      4.03067      4.10770        -0.005847      0.026637      0.068603
      1.90158      4.74192      1.41886         0.003194     -0.004158     -0.012954
      6.39866      2.25950     11.90726         0.002818      0.000227     -0.006149
      6.25258      5.93199      6.75729         0.008387      0.002759      0.033098
      6.25645      2.09169      6.59675         0.004468     -0.001988      0.013235
      8.26686      7.91176      9.22503         0.000797     -0.002107     -0.010097
      8.24813      3.96838      9.55060         0.001303      0.000801     -0.007943
      6.28462      2.00900      9.26626         0.000637     -0.000481     -0.003856
      2.43956      2.04849      9.17176        -0.001305     -0.000806     -0.004400
      8.21537      3.96265      6.78213         0.002663      0.007766      0.030806
      4.40497      3.97909      6.59548        -0.001847      0.004220      0.013129
      2.42647      1.95562     11.84279        -0.001028     -0.002932     -0.006650
      5.23472      3.38895     14.63555        -0.003549     -0.007531     -0.010718
      2.64480      8.07119      2.95713        -0.009555     -0.012792      0.004695
      6.13363      7.78306      3.08943         0.017150     -0.026712      0.017651
      2.80129      8.00482     12.73341         0.001232     -0.000393      0.007410
      6.29921      8.29647     12.82892        -0.001177      0.001332      0.009409
      0.86919      6.31051      1.80520        -0.003261     -0.000632      0.033854
      2.29845      3.85315      3.08570        -0.013999      0.012168      0.008612
      6.00429      3.85821     12.95703        -0.002806      0.007999      0.002074
      4.74248      9.38211     15.07290         0.000440     -0.005829      0.008236
      2.46197      3.97925      7.94142         0.028021     -0.029824      0.021493
      2.45424      7.91681      7.85660         0.033529      0.032372      0.024439
      4.42706      5.92283      5.26847         0.049897      0.003449     -0.088691
      8.27267      6.02723     10.66171        -0.000241     -0.000884      0.023954
      4.26429      5.97977     10.61001        -0.001309     -0.001180      0.016987
      4.37953      2.06926      5.17294        -0.000663     -0.002491     -0.034385
      6.27049      7.91986      7.93419        -0.029905      0.027132      0.018740
      6.28647      3.98908      8.03123        -0.027475     -0.025330      0.015128
      8.20256      2.12755      5.27239         0.000254      0.045584     -0.086760
      4.37018      2.08368     10.60790         0.000881      0.000591      0.009975
      8.24322      1.94074     10.61433        -0.000887     -0.000907      0.015731
      8.16833      5.87830      5.37412        -0.041461     -0.042424     -0.406002
      2.68786      3.86787     13.47118        -0.002007      0.003297      0.010114
      3.90937      1.86776      0.39971        -0.010785      0.011768      0.006059
      8.21108      6.27386     14.22553         0.000914     -0.000493      0.008863
      4.03768      5.82672      1.05973        -0.000851      0.005519      0.011888
      4.19579      6.29709     15.06016         0.003566     -0.002284      0.006622
      6.34935      4.04535      2.51312         0.015848      0.014770      0.018389
      0.48041      1.74395      1.04247         0.000007      0.002077      0.002505
      8.77084      9.44711     15.29569         0.002077      0.003145      0.007268
 -----------------------------------------------------------------------------------
    total drift:                                0.002036      0.003397     -0.016236
```

## Frequencies at the wave vectors that the supercell holds, in THz

Further known sources of error: the phonons' missing dipole–dipole term.
